# Powder patterns and thermal motion: Mn2Zn3Cu2Ni2Cl18, polymorph S1409

DFT here is VASP in r²SCAN+rVV10.

The nominal charges in Mn2Zn3Cu2Ni2Cl18 are Mn +2, Zn +2, Cu +2, Ni +2 and Cl -1.

Conventional cell of polymorph S1409 at 300 K, from DFT's static cell and the learned potential's expansion by zero-point and thermal motion together
| Space group | a (Å) | b | c | α (°) | β | γ |
| --- | --- | --- | --- | --- | --- | --- |
| P1 | 10.517 | 10.783 | 12.465 | 72.3 | 90.0 | 60.9 |

Its highest X-ray peaks from 2θ = 3.1° to 70°, simulated for a wavelength of 1.5406 Å and lines 0.12° wide, each given by the reflection that adds the most at its top, and how far the learned potential's own cell would shift that
| h k l | d (Å) | 2θ (°) | Peak's height (highest = 100) | Shift in 2θ (°) |
| --- | --- | --- | --- | --- |
| 0 0 2 | 5.844 | 15.15 | 100 | 0.07 |
| 3 0 −3 | 2.620 | 34.20 | 16 | 0.01 |
| 3 0 2 | 2.506 | 35.80 | 16 | 0.00 |
| 3 0 −4 | 2.313 | 38.91 | 28 | 0.06 |
| −3 3 2 | 1.800 | 50.68 | 13 | −0.10 |
| 3 0 −6 | 1.786 | 51.09 | 13 | 0.15 |

Mean square displacements in S1409 at 300 K, in the learned potential (Å²)
| Cl | Mn | Ni | Cu | Zn |
| --- | --- | --- | --- | --- |
| 0.0149 | 0.0174 | 0.0128 | 0.0157 | 0.0185 |

Limits and warnings
Texture, absorption, anomalous scattering and diffuse scattering are left out.
The neutron pattern is the nuclei's alone, with no magnetic lines.
In S1409 42% of the rms force at 600 K isn't harmonic, so its values at that temperature and above are rough.
For Zn in S1409 41% of the rms force isn't harmonic at 300 K, so that element's motion is rough from there.
No separate long-range electric term is added to the phonons, so the splitting of longitudinal from transverse optical modes is missing at Γ and rough near it.
Fluorescence from Mn would raise the background at this wavelength (copper Kα₁).
